# A pull to the peak of the stress for S1: K4CrIr2O8

Its self-consistent runs, the preliminary ones and those for corrections included. Energies and band edges depend on the cutoff and k-points, and different programs and functionals share no zero. A gap that is reported also takes in k-points off these meshes
| Program | Functional | Cutoff (eV) | Cell | Å³/atom | k-points | Energy (eV) | Band edges on its mesh (eV) | Pressure (GPa) | Largest force (eV/Å) |
| --- | --- | --- | --- | --- | --- | --- | --- | --- | --- |
| Our DFT code | r2scan+rvv10 (spin) | 500 | K8Cr2Ir4O16 | 17.651 | 13 | −75978.69231 |  | −0.274 | 0.7822 |
| Our DFT code | r2scan+rvv10 (spin) | 500 | K8Cr2Ir4O16 | 17.586 | 20 | −75978.71454 | 6.6844 7.1002 | 0.001 | 0.0066 |
| Our DFT code | r2scan+rvv10 (spin) | 500 | K8Cr2Ir4O16 | 17.586 | 68 | −75978.71456 | 6.6845 7.1001 | 0.001 | 0.0066 |
| Our DFT code | r2scan+rvv10 (spin) | 500 | K8Cr2Ir4O16 | 17.586 | 37 | −75978.71459 | 6.6813 7.1014 | 0.001 | 0.0066 |
| Our DFT code | r2scan+rvv10 (spin) | 500 | K8Cr2Ir4O16 | 17.663 | 37 | −75978.68638 | 6.6050 7.0146 | −0.509 | 0.0014 |
| Our DFT code | r2scan+rvv10 (spin) | 500 | K8Cr2Ir4O16 | 17.859 | 37 | −75978.68338 | 6.5019 6.9073 | −0.721 | 0.0005 |
| Our DFT code | r2scan+rvv10 (spin) | 500 | K8Cr2Ir4O16 | 17.819 | 37 | −75978.67850 | 6.5320 6.9459 | −0.823 | 0.0013 |
| Our DFT code | r2scan+rvv10 (spin) | 500 | K8Cr2Ir4O16 | 17.662 | 37 | −75978.68050 | 6.6042 7.0100 | −0.531 | 0.0009 |
| Our DFT code | r2scan+rvv10 (spin) | 500 | K8Cr2Ir4O16 | 17.714 | 37 | −75978.68676 | 6.5777 6.9866 | −0.563 | 0.0020 |
| Our DFT code | r2scan+rvv10 (spin) | 500 | K8Cr2Ir4O16 | 18.090 | 37 | −75978.28402 |  | −2.127 | 0.0012 |
| Our DFT code | r2scan+rvv10 (spin) | 500 | K8Cr2Ir4O16 | 18.123 | 37 | −75978.28459 |  | −2.130 | 0.0012 |
| Our DFT code | r2scan+rvv10 (spin) | 500 | K8Cr2Ir4O16 | 18.656 | 37 | −75977.10615 |  | −3.786 | 0.0011 |
| Our DFT code | r2scan+rvv10 (spin) | 500 | K8Cr2Ir4O16 | 19.175 | 37 | −75976.53973 |  | −1.731 | 0.0090 |
| Our DFT code | r2scan+rvv10 (spin) | 500 | K8Cr2Ir4O16 | 19.162 | 37 | −75976.54153 |  | −1.681 | 0.0054 |
| Our DFT code | r2scan+rvv10 (spin) | 500 | K8Cr2Ir4O16 | 19.179 | 37 | −75976.54251 |  | −1.657 | 0.0022 |
| Our DFT code | r2scan+rvv10 (spin) | 500 | K8Cr2Ir4O16 | 18.392 | 37 | −75977.77651 |  | −3.033 | 0.0058 |
| Our DFT code | r2scan+rvv10 (spin) | 500 | K8Cr2Ir4O16 | 18.918 | 37 | −75976.29929 |  | −4.386 | 0.0060 |
| Our DFT code | r2scan+rvv10 (spin) | 500 | K8Cr2Ir4O16 | 18.918 | 74 | −75976.29969 |  | −4.386 | 0.0061 |
| Our DFT code | r2scan+rvv10 (spin) | 500 | K8Cr2Ir4O16 | 18.788 | 37 | −75976.71830 |  | −4.100 | 0.0117 |
| Our DFT code | r2scan+rvv10 (spin) | 500 | K8Cr2Ir4O16 | 19.047 | 74 | −75975.85558 |  |  | 0.2917 |
| Our DFT code | r2scan+rvv10 (spin) | 500 | K8Cr2Ir4O16 | 19.047 | 74 | −75976.68836 | 5.7644 6.1782 | −1.466 | 0.0034 |
| Our DFT code | r2scan+rvv10 (spin) | 500 | K8Cr2Ir4O16 | 19.016 | 37 | −75976.68969 | 5.7873 6.1919 | −1.412 | 0.0085 |
